# Optical properties: Rb3Sb5Br28, polymorph S2

The nominal charges in Rb3Sb5Br28 are Rb +1, Sb +5 and Br -1.

Optical properties of Rb3Sb5Br28 in polymorph S2
Structure: S2 (P1), 36 atoms
Method: independent electrons in r²SCAN+rVV10, shifted by 0.67 eV to HSE06's gap
Left out: excitons, local fields (not in the ±; a field response has them), transitions that need a phonon, spin–orbit coupling in the spectrum, bands over 24 eV up


VASP, static dielectric tensor before the shift
     E(ev)        X           Y           Z          XY          YZ          ZX
    0.000000    4.858492    4.635510    5.285966    0.313548   -0.392782   -0.258120

VASP, HSE06's levels at the band edges (eV)
 k-point     8 :       0.3333    0.5000    0.5000
  band No.  band energies     occupation
    148      -0.9106      2.00000
    149      -0.8131      2.00000
    150       1.0376      0.00000
    151       1.1600      0.00000
 k-point     1 :       0.0000    0.0000    0.0000
  band No.  band energies     occupation
    148      -0.9339      2.00000
    149      -0.9110      2.00000
    150       0.7618      0.00000
    151       1.2746      0.00000

Direct transitions in r²SCAN+rVV10, with oscillator strengths f along x, y, z
lowest: 0.991 eV at Γ, (Br p 99%) → (Br p 69% and Sb s 26%), f = 0.0150, 0.0200, 0.0245
lowest with f ≥ 0.05: 1.057 eV at Γ, (Br p 96%) → (Br p 69% and Sb s 26%), f = 0.0304, 0.0309, 0.1623

First and highest prominent peaks of the mean ε₂ below 12 eV
2.70 eV: 2.18, Br p → Br p 68% and Br p → Sb s 25%
6.20 eV: 6.41, Br p → Br p 41% and Br p → Sb p 24%
7.76 eV: 4.16, Br p → Sb p 37% and Br p → Br p 35%

Colour of daylight after 10 µm (CIELAB)
after the shift: L* 0, a* 0, b* 0
with no shift: L* 0, a* 0, b* 0

Values (± is the change between k-meshes, and at least the last digit; the spectrum's two meshes share their count along a₂ and a₃)
Gap in r²SCAN+rVV10 (eV): 0.90
Gap in HSE06 (eV): 1.57 ± 0.02
Least direct gap after the shift (eV): 1.67 ± 0.02
Gap in HSE06 with r²SCAN's spin–orbit change (eV): 1.52 ± 0.02
Mean electronic permittivity after the shift: 4.40 ± 0.02
Most that the missing bands could add to it, by the sum rule: 0.08
Mean permittivity with no shift: 4.93
Mean index at 1064 nm: 2.164 ± 0.005
Birefringence at 1064 nm without local fields: 0.280 ± 0.003
Energy at which absorption first reaches 1 per µm (eV): 1.76 ± 0.03
Absorption 0.5 eV above the least direct gap (1/µm): 5.3 ± 0.6
Exciton's radius in the hydrogen model (Å): 2.7 (under the model's least radius, 8; binding: no value)
Ideal solar efficiency of a 500 nm film (%): 24.8 ± 0.5
Solar limit of a perfect absorber with the same gap (%): 31.0 ± 0.4



Wall time and hardware
Rough PBE steps, only to start the orbitals (for the spectrum), in VASP at 600 eV, 36 atoms of S2 (P1), 8 k-points, 184 bands: 151 s on 16 CPU cores (AMD EPYC)
r²SCAN+rVV10, self-consistent (for the spectrum), in VASP at 600 eV, 36 atoms of S2 (P1), 8 k-points, 184 bands: 385 s on 16 CPU cores (AMD EPYC)
r²SCAN+rVV10, dielectric function at the held density (for the spectrum; 2 runs of its k-mesh series together), in VASP at 600 eV, 36 atoms of S2 (P1), 8 k-points, 496 bands: 1328 s on 16 CPU cores (AMD EPYC)
r²SCAN+rVV10, dipoles at single k-points at the held density (for the spectrum), in VASP at 600 eV, 36 atoms of S2 (P1), 2 k-points, 192 bands: 110 s on 16 CPU cores (AMD EPYC)
Rough PBE steps, only to start the orbitals (for HSE06's gap), in VASP at 500 eV, 36 atoms of S2 (P1), 8 k-points, 182 bands: 261 s on 16 CPU cores (AMD EPYC)
r²SCAN, self-consistent (for HSE06's gap), in VASP at 500 eV, 36 atoms of S2 (P1), 8 k-points, 182 bands: 428 s on 16 CPU cores (AMD EPYC)
r²SCAN, continued with the band edges' points (for HSE06's gap), in VASP at 500 eV, 36 atoms of S2 (P1), 8 k-points, 182 bands: 315 s on 16 CPU cores (AMD EPYC)
HSE06, self-consistent from converged r²SCAN orbitals (for HSE06's gap), in VASP at 500 eV, 36 atoms of S2 (P1), 8 k-points, 160 bands: 5736 s on 16 CPU cores (AMD EPYC)
Rough PBE steps, only to start the orbitals (for the error bar of HSE06's gap; the 2 starts that it took to settle the electrons), in VASP at 500 eV, 36 atoms of S2 (P1), 8 k-points, 184 bands: 760 s on 16 CPU cores (Intel(R) Xeon(R) Processor)
r²SCAN, self-consistent (for the error bar of HSE06's gap; the 2 passes that it took to settle the electrons), in VASP at 500 eV, 36 atoms of S2 (P1), 8 k-points, 184 bands: 2457 s on 16 CPU cores (Intel(R) Xeon(R) Processor)
r²SCAN, continued with the band edges' points (for the error bar of HSE06's gap), in VASP at 500 eV, 36 atoms of S2 (P1), 9 k-points, 182 bands: 462 s on 16 CPU cores (Intel(R) Xeon(R) Processor)
HSE06, self-consistent from converged r²SCAN orbitals (for the error bar of HSE06's gap), in VASP at 500 eV, 36 atoms of S2 (P1), 9 k-points, 160 bands: 5608 s on 16 CPU cores (Intel(R) Xeon(R) Processor)
Rough PBE steps, only to start the orbitals (for the spin–orbit change), in VASP at 500 eV, 36 atoms of S2 (P1), 2 k-points, 182 bands: 34 s on 16 CPU cores (AMD EPYC)
r²SCAN, self-consistent (for the spin–orbit change), in VASP at 500 eV, 36 atoms of S2 (P1), 2 k-points, 182 bands: 42 s on 16 CPU cores (AMD EPYC)
r²SCAN, continued with the band edges' points (for the spin–orbit change), in VASP at 500 eV, 36 atoms of S2 (P1), 3 k-points, 184 bands: 66 s on 16 CPU cores (AMD EPYC)
Rough PBE steps, only to start the orbitals of spinors (for the spin–orbit change), in VASP at 500 eV, 36 atoms of S2 (P1), 2 k-points, 364 bands: 177 s on 16 CPU cores (AMD EPYC)
r²SCAN with spin–orbit coupling, self-consistent (for the spin–orbit change), in VASP at 500 eV, 36 atoms of S2 (P1), 2 k-points, 364 bands: 219 s on 16 CPU cores (AMD EPYC)
r²SCAN with spin–orbit coupling, continued with the band edges' points (for the spin–orbit change), in VASP at 500 eV, 36 atoms of S2 (P1), 3 k-points, 364 bands: 381 s on 16 CPU cores (AMD EPYC)

Further known sources of error: the limited number of empty bands.
